# Local structure and the atoms' vibrations: Ge2Bi3Sb3F32, polymorph F3

The nominal charges in Ge2Bi3Sb3F32 are Ge +4, Bi +3, Sb +5 and F -1.

Local structure and the atoms' vibrations of polymorph F3: near contacts, from the learned potential's harmonic phonons
Polymorph F3's values are those of ordering F3-1 (P1, 40 atoms) alone. It stands for 100% of the weight at 300 K, which is its own and that of any other orderings that weren't calculated and are assigned to it. It is periodic, so disorder among the sites isn't included.
| Pair | Contacts in the primitive cell | Mean length (Å) | Static variance (Å²) | Thermal σ² at 20 K (Å²) | At 300 K | Range of lengths (Å) | Range of σ² at 300 K |
| --- | --- | --- | --- | --- | --- | --- | --- |
| Ge–F | 12 | 1.804 | 0.0044 | 0.0022 | 0.0030 | 1.695 to 1.908 | 0.0016 to 0.0051 |
| Sb–F | 18 | 1.881 | 0.0010 | 0.0017 | 0.0019 | 1.832 to 1.925 | 0.0015 to 0.0024 |
| Bi–F | 26 | 2.408 | 0.0249 | 0.0037 | 0.0112 | 2.090 to 2.736 | 0.0038 to 0.0185 |

The atoms' vibrations in F3, where β is the reduced partition function ratio for a nominal isotope one unit heavier than the element's mean mass
| Element | Kinetic energy at 300 K (meV) | Mean force constant (N/m) | 1000 ln β per mass unit at 300 K | At 600 K |
| --- | --- | --- | --- | --- |
| F | 48.54 | 164 | 18.89 | 5.10 |
| Ge | 48.19 | 607 | 4.95 | 1.34 |
| Sb | 46.67 | 865 | 2.49 | 0.68 |
| Bi | 40.00 | 209 | 0.22 | 0.06 |

Limits and warnings
The motion is harmonic, so the peaks are symmetric. These values have no error bar of their own.
With the force constants interpolated between the supercell's own wave vectors, F3 has imaginary modes down to 0.54i THz, which are left out of any sum that meets them. At q = (0, 1/2, 0) in the conventional cell's reciprocal axes, interpolation gives 0.54i THz, and a supercell that holds that wave vector gives 0.53 THz. So that mode is an artefact of the interpolation. False softness tends to overstate the atoms' thermal motion, and makes other values that hang on the lowest modes less sure.
In F3 48% of the rms force at 600 K isn't harmonic, so its values at that temperature and above are rough.
No separate long-range electric term is added to the phonons, so the splitting of longitudinal from transverse optical modes is missing at Γ and rough near it.

Wall time and hardware
The phonons, the pair distributions and the neutron spectra together, in the learned potential, for F3 (40 atoms in the cell): 62 s on one H100 and 20 CPU cores, both shared with up to five other calculations.
